# A search for the first reaction for S5: MgAlAt5

Its self-consistent runs, the preliminary ones and those for corrections included. Energies and band edges depend on the cutoff and k-points, and different programs and functionals share no zero
| Program | Functional | Cutoff (eV) | Cell | Å³/atom | k-points | Energy (eV) | Pressure (GPa) | Largest force (eV/Å) |
| --- | --- | --- | --- | --- | --- | --- | --- | --- |
| VASP | r2scan+rvv10 (spin) | 500 | Mg1At2 | 39.475 | 12 | −125.32562 |  | 0.1797 |
| VASP | r2scan+rvv10 | 600 | Mg1At2 | 37.352 | 7 | −125.35246 | 0.014 | 0.0032 |
| VASP | r2scan+rvv10 | 600 | Mg1At2 | 37.352 | 31 | −125.35911 | −0.009 | 0.0014 |
| VASP | r2scan+rvv10 (spin) | 500 | Mg2Al4At16 | 46.344 | 4 | −995.69865 |  | 0.2556 |
| VASP | r2scan+rvv10 | 600 | Mg2Al4At16 | 42.447 | 3 | −995.94344 | −0.004 | 0.0314 |
| VASP | r2scan+rvv10 | 600 | Mg2Al4At16 | 42.228 | 3 | −995.88819 | 0.046 | 0.0269 |
| VASP | r2scan+rvv10 | 600 | Mg2Al4At16 | 42.228 | 9 | −996.05819 | 0.062 | 0.0402 |
| VASP | r2scan+rvv10 (spin) | 500 | Mg1At2 | 39.532 | 8 | −125.32831 |  | 0.1940 |
| VASP | r2scan+rvv10 | 600 | Mg1At2 | 38.584 | 8 | −125.30345 | 0.011 | 0.0401 |
| VASP | r2scan+rvv10 | 600 | Mg1At2 | 38.584 | 28 | −125.35005 | −0.210 | 0.0648 |
| VASP | r2scan+rvv10 (spin) | 500 | Al8Pt16 | 14.685 | 8 | −891.79249 |  | 0.1329 |
| VASP | r2scan+rvv10 | 600 | Al8Pt16 | 14.488 | 10 | −891.92872 | −0.011 | 0.0006 |
| VASP | r2scan+rvv10 (spin) | 500 | Al8Pt16 | 14.488 | 24 | −891.79200 |  | 0.0296 |
| VASP | r2scan+rvv10 | 500 | Al8Pt16 | 14.488 | 24 | −891.79200 |  | 0.0293 |
| VASP | r2scan+rvv10 | 600 | Al8Pt16 | 14.488 | 36 | −891.91020 | −0.043 | 0.0311 |
| VASP | r2scan+rvv10 (spin) | 500 | Al4Pt12 | 14.820 | 9 | −650.89476 |  | 0.1730 |
| VASP | r2scan+rvv10 | 600 | Al4Pt12 | 14.623 | 9 | −651.06527 | −0.049 | 0.0099 |
| VASP | r2scan+rvv10 (spin) | 500 | Al4Pt12 | 14.623 | 18 | −651.03703 |  | 0.0642 |
| VASP | r2scan+rvv10 | 500 | Al4Pt12 | 14.623 | 18 | −651.03703 |  | 0.0646 |
| VASP | r2scan+rvv10 | 600 | Al4Pt12 | 14.623 | 30 | −651.08409 | −0.038 | 0.0506 |
| VASP | r2scan+rvv10 (spin) | 500 | Pt12At32 | 36.824 | 3 | −2508.90951 |  | 0.9875 |
| VASP | r2scan+rvv10 | 600 | Pt12At32 | 36.055 | 3 | −2510.28675 | 0.032 | 0.0269 |
| VASP | r2scan+rvv10 | 600 | Pt12At32 | 36.055 | 7 | −2510.71042 | −0.016 | 0.1473 |
| VASP | r2scan+rvv10 | 600 | Pt12At32 | 36.055 | 6 | −2510.80141 | −0.030 | 0.2017 |
| VASP | r2scan+rvv10 | 600 | Pt12At32 | 35.318 | 6 | −2510.96666 | −0.049 | 0.0370 |
| VASP | r2scan+rvv10 (spin) | 500 | Al4Pt4 | 14.544 | 8 | −239.65861 |  | 0.1034 |
| VASP | r2scan+rvv10 | 600 | Al4Pt4 | 14.397 | 11 | −239.74492 | 0.043 | 0.0208 |
| VASP | r2scan+rvv10 (spin) | 500 | Al4Pt4 | 14.397 | 22 | −239.69701 |  | 0.0359 |
| VASP | r2scan+rvv10 | 500 | Al4Pt4 | 14.397 | 22 | −239.69701 |  | 0.0351 |
| VASP | r2scan+rvv10 | 600 | Al4Pt4 | 14.397 | 35 | −239.73778 | 0.030 | 0.0258 |
| VASP | r2scan+rvv10 (spin) | 500 | At8Al2Pt1 | 45.806 | 6 | −541.82642 |  | 0.3660 |
| VASP | r2scan+rvv10 | 600 | At8Al2Pt1 | 42.509 | 4 | −542.00386 | 0.013 | 0.0255 |
| VASP | r2scan+rvv10 | 600 | At8Al2Pt1 | 42.509 | 17 | −542.02331 | −0.079 | 0.0382 |
| VASP | r2scan+rvv10 (spin) | 500 | Al2At8 | 58.104 | 6 | −490.18493 |  | 0.3506 |
| VASP | r2scan+rvv10 | 600 | Al2At8 | 48.184 | 6 | −490.63845 | 0.014 | 0.0679 |
| VASP | r2scan+rvv10 | 600 | Al2At8 | 47.830 | 6 | −490.68509 | −0.092 | 0.1047 |
| VASP | r2scan+rvv10 | 600 | Al2At8 | 47.318 | 6 | −490.72251 | 0.009 | 0.0306 |
| VASP | r2scan+rvv10 | 600 | Al2At8 | 47.318 | 26 | −490.73677 | 0.022 | 0.0370 |
| VASP | r2scan+rvv10 (spin) | 500 | Al6Pt10 | 14.601 | 10 | −565.69155 |  | 0.1058 |
| VASP | r2scan+rvv10 | 600 | Al6Pt10 | 14.389 | 15 | −565.83210 | 0.007 | 0.0022 |
| VASP | r2scan+rvv10 (spin) | 500 | Al6Pt10 | 14.389 | 30 | −565.81885 |  | 0.1150 |
| VASP | r2scan+rvv10 | 500 | Al6Pt10 | 14.389 | 30 | −565.81886 |  | 0.1152 |
| VASP | r2scan+rvv10 | 600 | Al6Pt10 | 14.389 | 48 | −565.88580 | 0.106 | 0.1082 |
| VASP | r2scan+rvv10 (spin) | 500 | At6Mg1 | 44.495 | 11 | −361.73996 |  | 0.2405 |
| VASP | r2scan+rvv10 | 600 | At6Mg1 | 42.954 | 11 | −361.82685 | 0.008 | 0.0141 |
| VASP | r2scan+rvv10 | 600 | At6Mg1 | 42.939 | 10 | −361.83722 | 0.037 | 0.0133 |
| VASP | r2scan+rvv10 | 600 | At6Mg1 | 42.939 | 38 | −361.82151 | 0.046 | 0.0399 |
| VASP | r2scan+rvv10 (spin) | 500 | Al2At8 | 54.654 | 7 | −490.25700 |  | 0.5180 |
| VASP | r2scan+rvv10 | 600 | Al2At8 | 47.920 | 6 | −490.64940 | −0.025 | 0.0744 |
| VASP | r2scan+rvv10 | 600 | Al2At8 | 47.664 | 6 | −490.69719 | −0.010 | 0.0377 |
| VASP | r2scan+rvv10 | 600 | Al2At8 | 47.596 | 6 | −490.70686 | 0.020 | 0.0355 |
| VASP | r2scan+rvv10 | 600 | Al2At8 | 47.596 | 26 | −490.72949 | 0.002 | 0.0455 |
